# The filling of voids for S473: Mn2Si3S9O

Its self-consistent runs, the preliminary ones and those for corrections included. Energies and band edges depend on the cutoff and k-points, and different programs and functionals share no zero
| Program | Functional | Cutoff (eV) | Cell | Å³/atom | k-points | Energy (eV) | Pressure (GPa) | Largest force (eV/Å) |
| --- | --- | --- | --- | --- | --- | --- | --- | --- |
| VASP | r2scan+rvv10 (spin) | 500 | Mn2Si3O1S9Li1 | 19.201 | 13 | −154.20299 |  | 1.2277 |
| VASP | r2scan+rvv10 (spin) | 600 | Mn2Si3O1S9Li1 | 19.453 | 24 | −154.43902 | −0.004 | 0.0083 |
| VASP | r2scan+rvv10 (spin) | 500 | Mn2Si3O1S9Li1 | 19.453 | 25 | −154.26920 |  | 0.2938 |
| VASP | r2scan+rvv10 (spin) | 500 | Mn2Si3O1S9Li1 | 19.453 | 25 | −154.40790 |  | 0.0238 |
| VASP | r2scan+rvv10 (spin) | 500 | Mn4Si6O2S18Li2 | 19.453 | 26 | −308.58273 |  | 0.1927 |
| VASP | r2scan+rvv10 (spin) | 500 | Mn2Si3O1S9Li1 | 19.453 | 31 | −154.40908 |  | 0.0192 |
| VASP | r2scan+rvv10 (spin) | 500 | Mn4Si6O2S18Li2 | 19.453 | 15 | −308.81527 |  | 0.0253 |
| VASP | r2scan+rvv10 (spin) | 500 | Mn4Si6O2S18Li2 | 19.453 | 17 | −308.62379 |  | 0.1950 |
| VASP | r2scan+rvv10 (spin) | 500 | Mn2Si3O1S9Li1 | 19.453 | 28 | −154.40798 |  | 0.0246 |
| VASP | r2scan+rvv10 (spin) | 500 | Mn4Si6O2S18Li2 | 19.453 | 17 | −308.62507 |  | 0.1949 |
| VASP | r2scan+rvv10 (spin) | 500 | Mn2Si3O1S9Li1 | 19.453 | 28 | −154.40801 |  | 0.0245 |
| VASP | r2scan+rvv10 (spin) | 500 | Mn4Si6O2S18Li2 | 19.453 | 17 | −308.70155 |  | 0.2671 |
| VASP | r2scan+rvv10 (spin) | 500 | Mn4Si6O2S18Li2 | 19.453 | 17 | −308.70290 |  | 0.2677 |
| VASP | r2scan+rvv10 (spin) | 500 | Mn4Si6O2S18Li2 | 19.453 | 26 | −308.58272 |  | 0.1917 |
| VASP | r2scan+rvv10 (spin) | 500 | Mn4Si6O2S18Li2 | 19.453 | 26 | −308.61309 |  | 0.2164 |
| VASP | r2scan+rvv10 (spin) | 500 | Mn2Si3O1S9Li1 | 19.453 | 31 | −154.40837 |  | 0.0271 |
| VASP | r2scan+rvv10 (spin) | 600 | Mn2Si3O1S9Li1 | 19.454 | 59 | −154.43957 | −0.001 | 0.0157 |
| VASP | r2scan+rvv10 (spin) | 600 | Mn4Si6O2S18Li2 | 19.312 | 14 | −308.79977 | −0.002 | 0.0045 |
| VASP | r2scan+rvv10 (spin) | 600 | Mn2Si3O1S9Li1 | 19.452 | 86 | −154.43933 | 0.001 | 0.0177 |
| VASP | r2scan+rvv10 (spin) | 600 | Mn4Si6O2S18Li2 | 19.464 | 50 | −308.87932 | 0.014 | 0.0120 |
| VASP | r2scan+rvv10 (spin) | 600 | Mn4Si6O2S18Li2 | 19.307 | 43 | −308.79993 | 0.011 | 0.0059 |
| VASP | r2scan+rvv10 (spin) | 500 | Mn1S2 | 19.612 | 17 | −34.07931 |  | 0.0379 |
| VASP | r2scan+rvv10 (spin) | 600 | Mn1S2 | 18.336 | 17 | −34.11608 | −0.089 | 0.0013 |
| VASP | r2scan+rvv10 (spin) | 600 | Mn1S2 | 18.295 | 24 | −34.11690 | 0.001 | 0.0049 |
| VASP | r2scan+rvv10 (spin) | 600 | Mn1S2 | 18.295 | 69 | −34.12772 | −0.048 | 0.0079 |
| VASP | r2scan+rvv10 (spin) | 500 | Mn2S4 | 18.295 | 34 | −68.14458 |  | 0.1053 |
| VASP | r2scan+rvv10 (spin) | 500 | Mn1S2 | 18.295 | 29 | −34.11399 |  | 0.0067 |
| VASP | r2scan+rvv10 (spin) | 500 | Mn1S2 | 18.295 | 28 | −34.11139 |  | 0.0089 |
| VASP | r2scan+rvv10 (spin) | 500 | Mn2S4 | 18.295 | 16 | −68.22312 |  | 0.0241 |
| VASP | r2scan+rvv10 (spin) | 500 | Mn2S4 | 18.295 | 36 | −68.14166 |  | 0.1006 |
| VASP | r2scan+rvv10 (spin) | 500 | Mn4S8 | 18.295 | 8 | −136.44594 |  | 0.0183 |
| VASP | r2scan+rvv10 (spin) | 600 | Mn1S2 | 18.295 | 56 | −34.12761 | −0.040 | 0.0071 |
| VASP | r2scan+rvv10 (spin) | 500 | Mn1S2 | 19.612 | 54 | −34.09372 |  | 0.0431 |
| VASP | r2scan+rvv10 (spin) | 500 | Mn2S4 | 19.612 | 92 | −68.11306 |  | 0.1629 |
| VASP | r2scan+rvv10 (spin) | 500 | Mn1S2 | 19.612 | 69 | −34.09368 |  | 0.0434 |
| VASP | r2scan+rvv10 (spin) | 500 | Si3O6 | 12.652 | 13 | −88.07432 |  | 0.0494 |
| VASP | r2scan+rvv10 | 600 | Si3O6 | 12.206 | 7 | −88.09408 | −0.076 | 0.0245 |
| VASP | r2scan+rvv10 | 600 | Si3O6 | 12.206 | 27 | −88.09413 | −0.072 | 0.0242 |
| VASP | r2scan+rvv10 (spin) | 500 | Si4S8 | 24.853 | 9 | −106.35600 |  | 0.0833 |
| VASP | r2scan+rvv10 | 600 | Si4S8 | 22.900 | 6 | −106.43516 | 0.018 | 0.0068 |
| VASP | r2scan+rvv10 | 600 | Si4S8 | 22.822 | 7 | −106.44437 | 0.020 | 0.0027 |
| VASP | r2scan+rvv10 | 600 | Si4S8 | 22.822 | 28 | −106.44898 | 0.082 | 0.0064 |
| VASP | r2scan+rvv10 (spin) | 500 | Li8Mn4Si4S16 | 20.221 | 5 | −295.14375 |  | 0.0516 |
| VASP | r2scan+rvv10 (spin) | 600 | Li8Mn4Si4S16 | 19.840 | 4 | −295.18190 | 0.003 | 0.0194 |
| VASP | r2scan+rvv10 (spin) | 500 | Li8Mn4Si4S16 | 19.840 | 5 | −295.19800 |  | 0.0280 |
| VASP | r2scan+rvv10 (spin) | 500 | Li8Mn4Si4S16 | 19.840 | 5 | −295.18900 |  | 0.0274 |
| VASP | r2scan+rvv10 (spin) | 500 | Li8Mn4Si4S16 | 19.840 | 5 | −295.20729 |  | 0.0283 |
| VASP | r2scan+rvv10 (spin) | 600 | Li8Mn4Si4S16 | 19.840 | 12 | −295.27922 | −0.068 | 0.0238 |
| VASP | r2scan+rvv10 (spin) | 500 | Si2S4 | 27.699 | 11 | −53.10317 |  | 0.0246 |
| VASP | r2scan+rvv10 | 600 | Si2S4 | 24.279 | 8 | −53.18074 | 0.004 | 0.0025 |
| VASP | r2scan+rvv10 | 600 | Si2S4 | 24.246 | 8 | −53.18081 | 0.006 | 0.0011 |
| VASP | r2scan+rvv10 | 600 | Si2S4 | 24.246 | 30 | −53.17896 | 0.072 | 0.0045 |
| VASP | r2scan+rvv10 (spin) | 600 | Mn2Si3O1S9Li1 | 19.452 | 86 | −154.43933 | 0.111 | 0.0161 |
